# A search for hops corrected by DFT for S1: Ba5VSe4N2

Its self-consistent runs
| Program | Functional | Cutoff (eV) | Cell | Å³/atom | k-points | Energy (eV) | Pressure (GPa) | Largest force (eV/Å) |
| --- | --- | --- | --- | --- | --- | --- | --- | --- |
| VASP | r2scan+rvv10 (spin) | 600 | Ba19V4N8Se16 | 30.251 | 4 | −970.84036 | −0.468 | 0.6754 |
| VASP | r2scan+rvv10 (spin) | 600 | Ba19V4N8Se16 | 30.251 | 4 | −970.84036 | −0.471 | 0.6751 |
| VASP | r2scan+rvv10 (spin) | 600 | Ba19V4N8Se16 | 30.251 | 4 | −970.94796 | −0.395 | 0.4265 |
| VASP | r2scan+rvv10 (spin) | 600 | Ba19V4N8Se16 | 30.251 | 4 | −970.94795 | −0.403 | 0.4247 |
| VASP | r2scan+rvv10 (spin) | 600 | Ba19V4N8Se16 | 30.251 | 4 | −970.96415 | −0.337 | 0.3623 |
| VASP | r2scan+rvv10 (spin) | 600 | Ba19V4N8Se16 | 30.251 | 4 | −970.96415 | −0.338 | 0.3620 |
| VASP | r2scan+rvv10 (spin) | 600 | Ba19V4N8Se16 | 30.251 | 4 | −970.98965 | −0.378 | 0.1140 |
| VASP | r2scan+rvv10 (spin) | 600 | Ba19V4N8Se16 | 30.251 | 4 | −970.98965 | −0.378 | 0.1142 |
| VASP | r2scan+rvv10 (spin) | 600 | Ba19V4N8Se16 | 30.251 | 4 | −969.72716 | −0.081 | 0.8957 |
| VASP | r2scan+rvv10 (spin) | 600 | Ba19V4N8Se16 | 30.251 | 4 | −969.72717 | −0.082 | 0.8921 |
| VASP | r2scan+rvv10 (spin) | 600 | Ba19V4N8Se16 | 30.251 | 4 | −969.87136 | 0.135 | 0.1547 |
| VASP | r2scan+rvv10 (spin) | 600 | Ba19V4N8Se16 | 30.251 | 4 | −969.87136 | 0.137 | 0.1555 |
| VASP | r2scan+rvv10 (spin) | 600 | Ba19V4N8Se16 | 30.251 | 4 | −969.89717 | 0.070 | 0.1317 |
| VASP | r2scan+rvv10 (spin) | 600 | Ba19V4N8Se16 | 30.251 | 4 | −969.89717 | 0.070 | 0.1309 |
| VASP | r2scan+rvv10 (spin) | 600 | Ba19V4N8Se16 | 30.251 | 4 | −969.81270 | −0.110 | 0.9073 |
| VASP | r2scan+rvv10 (spin) | 600 | Ba19V4N8Se16 | 30.251 | 4 | −969.81270 | −0.111 | 0.9071 |
| VASP | r2scan+rvv10 (spin) | 600 | Ba19V4N8Se16 | 30.251 | 4 | −969.92792 | 0.089 | 0.1227 |
| VASP | r2scan+rvv10 (spin) | 600 | Ba19V4N8Se16 | 30.251 | 4 | −969.92792 | 0.091 | 0.1218 |
| VASP | r2scan+rvv10 (spin) | 600 | Ba19V4N8Se16 | 30.251 | 4 | −969.91226 | 0.103 | 0.1401 |
| VASP | r2scan+rvv10 (spin) | 600 | Ba19V4N8Se16 | 30.251 | 4 | −969.91226 | 0.099 | 0.1393 |
| VASP | r2scan+rvv10 (spin) | 600 | Ba19V4N8Se16 | 30.251 | 4 | −969.88013 | 0.110 | 0.2654 |
| VASP | r2scan+rvv10 (spin) | 600 | Ba19V4N8Se16 | 30.251 | 4 | −969.88013 | 0.109 | 0.2652 |
| VASP | r2scan+rvv10 (spin) | 600 | Ba19V4N8Se16 | 30.251 | 4 | −969.86782 | 0.085 | 0.1519 |
| VASP | r2scan+rvv10 (spin) | 600 | Ba19V4N8Se16 | 30.251 | 4 | −969.86782 | 0.081 | 0.1516 |
| VASP | r2scan+rvv10 (spin) | 600 | Ba19V4N8Se16 | 30.251 | 4 | −969.84446 | 0.096 | 0.1242 |
| VASP | r2scan+rvv10 (spin) | 600 | Ba19V4N8Se16 | 30.251 | 4 | −969.84446 | 0.096 | 0.1240 |
| VASP | r2scan+rvv10 (spin) | 600 | Ba19V4N8Se16 | 30.251 | 4 | −969.82004 | 0.070 | 0.1187 |
| VASP | r2scan+rvv10 (spin) | 600 | Ba19V4N8Se16 | 30.251 | 4 | −969.82004 | 0.069 | 0.1190 |
| VASP | r2scan+rvv10 (spin) | 600 | Ba19V4N8Se16 | 30.251 | 4 | −969.80681 | 0.067 | 0.4909 |
| VASP | r2scan+rvv10 (spin) | 600 | Ba19V4N8Se16 | 30.251 | 4 | −969.80682 | 0.071 | 0.4919 |
| VASP | r2scan+rvv10 (spin) | 600 | Ba19V4N8Se16 | 30.251 | 4 | −969.82175 | −0.023 | 0.7388 |
| VASP | r2scan+rvv10 (spin) | 600 | Ba19V4N8Se16 | 30.251 | 4 | −969.82175 | −0.023 | 0.7386 |
| VASP | r2scan+rvv10 (spin) | 600 | Ba19V4N8Se16 | 30.251 | 4 | −969.81635 | −0.010 | 0.4952 |
| VASP | r2scan+rvv10 (spin) | 600 | Ba19V4N8Se16 | 30.251 | 4 | −969.81635 | −0.009 | 0.4953 |
| VASP | r2scan+rvv10 (spin) | 600 | Ba19V4N8Se16 | 30.251 | 4 | −969.78797 | −0.084 | 0.8501 |
| VASP | r2scan+rvv10 (spin) | 600 | Ba19V4N8Se16 | 30.251 | 4 | −969.81158 | −0.224 | 0.7326 |
| VASP | r2scan+rvv10 (spin) | 600 | Ba19V4N8Se16 | 30.251 | 4 | −969.81158 | −0.226 | 0.7329 |
| VASP | r2scan+rvv10 (spin) | 600 | Ba19V4N8Se16 | 30.251 | 4 | −969.91855 | 0.054 | 0.1307 |
| VASP | r2scan+rvv10 (spin) | 600 | Ba19V4N8Se16 | 30.251 | 4 | −969.91856 | 0.054 | 0.1306 |
| VASP | r2scan+rvv10 (spin) | 600 | Ba19V4N8Se16 | 30.251 | 4 | −969.90803 | 0.046 | 0.2319 |
| VASP | r2scan+rvv10 (spin) | 600 | Ba19V4N8Se16 | 30.251 | 4 | −969.90803 | 0.045 | 0.2327 |
| VASP | r2scan+rvv10 (spin) | 600 | Ba19V4N8Se16 | 30.251 | 4 | −969.86151 | 0.098 | 0.2052 |
| VASP | r2scan+rvv10 (spin) | 600 | Ba19V4N8Se16 | 30.251 | 4 | −969.86151 | 0.102 | 0.2056 |
| VASP | r2scan+rvv10 (spin) | 600 | Ba19V4N8Se16 | 30.251 | 4 | −969.84798 | 0.060 | 0.2559 |
| VASP | r2scan+rvv10 (spin) | 600 | Ba19V4N8Se16 | 30.251 | 4 | −969.84798 | 0.060 | 0.2558 |
| VASP | r2scan+rvv10 (spin) | 600 | Ba19V4N8Se16 | 30.251 | 4 | −969.86048 | 0.042 | 0.2470 |
| VASP | r2scan+rvv10 (spin) | 600 | Ba19V4N8Se16 | 30.251 | 4 | −969.86048 | 0.040 | 0.2464 |
| VASP | r2scan+rvv10 (spin) | 600 | Ba19V4N8Se16 | 30.251 | 4 | −969.79939 | 0.088 | 0.3206 |
| VASP | r2scan+rvv10 (spin) | 600 | Ba19V4N8Se16 | 30.251 | 4 | −969.79940 | 0.090 | 0.3207 |
| VASP | r2scan+rvv10 (spin) | 600 | Ba19V4N8Se16 | 30.251 | 4 | −969.82671 | 0.082 | 0.3279 |
| VASP | r2scan+rvv10 (spin) | 600 | Ba19V4N8Se16 | 30.251 | 4 | −969.82671 | 0.084 | 0.3275 |
| VASP | r2scan+rvv10 (spin) | 600 | Ba19V4N8Se16 | 30.251 | 4 | −969.75172 | 0.045 | 0.3839 |
| VASP | r2scan+rvv10 (spin) | 600 | Ba19V4N8Se16 | 30.251 | 4 | −969.75172 | 0.045 | 0.3830 |
| VASP | r2scan+rvv10 (spin) | 600 | Ba19V4N8Se16 | 30.251 | 4 | −969.76876 | 0.131 | 0.3577 |
| VASP | r2scan+rvv10 (spin) | 600 | Ba19V4N8Se16 | 30.251 | 4 | −969.76876 | 0.131 | 0.3579 |
| VASP | r2scan+rvv10 (spin) | 600 | Ba19V4N8Se16 | 30.251 | 4 | −969.73915 | 0.106 | 0.2812 |
| VASP | r2scan+rvv10 (spin) | 600 | Ba19V4N8Se16 | 30.251 | 4 | −969.73915 | 0.108 | 0.2807 |
